# A search for the whole electrode reaction for F1-1: NaInAgHgO2

Its self-consistent runs, the preliminary ones and those for corrections included. Energies and band edges depend on the cutoff and k-points, and different programs and functionals share no zero
| Program | Functional | Cutoff (eV) | Cell | Å³/atom | k-points | Energy (eV) | Pressure (GPa) | Largest force (eV/Å) |
| --- | --- | --- | --- | --- | --- | --- | --- | --- |
| VASP | r2scan+rvv10 (spin) | 500 | Ag6Hg2 | 18.303 | 9 | −209.60367 |  | 0.0257 |
| VASP | r2scan+rvv10 | 600 | Ag6Hg2 | 17.900 | 12 | −210.14718 | 0.044 | 0.0015 |
| VASP | r2scan+rvv10 (spin) | 500 | Ag6Hg2 | 17.900 | 24 | −209.84888 |  | 0.0393 |
| VASP | r2scan+rvv10 | 500 | Ag6Hg2 | 17.900 | 24 | −209.84888 |  | 0.0334 |
| VASP | r2scan+rvv10 | 600 | Ag6Hg2 | 17.900 | 40 | −209.99710 | 0.100 | 0.0469 |
| VASP | r2scan+rvv10 (spin) | 500 | Na1In1O2 | 12.319 | 16 | −44.80788 |  | 0.0044 |
| VASP | r2scan+rvv10 | 600 | Na1In1O2 | 12.191 | 10 | −44.80695 | 0.008 | 0.0066 |
| VASP | r2scan+rvv10 | 600 | Na1In1O2 | 12.191 | 58 | −44.80819 | 0.013 | 0.0074 |
| VASP | r2scan+rvv10 (spin) | 500 | Li16Ag10 | 16.644 | 4 | −255.78472 |  | 0.0268 |
| VASP | r2scan+rvv10 | 600 | Li16Ag10 | 16.288 | 4 | −256.07207 | 0.005 | 0.0150 |
| VASP | r2scan+rvv10 (spin) | 500 | Li16Ag10 | 16.288 | 8 | −255.66946 |  | 0.0608 |
| VASP | r2scan+rvv10 | 500 | Li16Ag10 | 16.288 | 8 | −255.66945 |  | 0.0631 |
| VASP | r2scan+rvv10 | 600 | Li16Ag10 | 16.288 | 10 | −255.95654 | 0.003 | 0.0563 |
| VASP | r2scan+rvv10 (spin) | 500 | Li3Hg1 | 17.050 | 12 | −61.99606 |  | 0.0000 |
| VASP | r2scan+rvv10 | 600 | Li3Hg1 | 17.019 | 18 | −61.98620 | 0.031 | 0.0000 |
| VASP | r2scan+rvv10 | 600 | Li3Hg1 | 17.032 | 18 | −61.98630 | 0.006 | 0.0000 |
| VASP | r2scan+rvv10 | 600 | Li3Hg1 | 17.032 | 163 | −61.97767 | −0.163 | 0.0000 |
| VASP | r2scan+rvv10 (spin) | 500 | Li26In6 | 18.285 | 3 | −246.64156 |  | 0.0926 |
| VASP | r2scan+rvv10 | 600 | Li26In6 | 18.186 | 3 | −246.94818 | 0.023 | 0.0075 |
| VASP | r2scan+rvv10 | 600 | Li26In6 | 18.186 | 10 | −246.63064 | −0.138 | 0.0347 |
| VASP | r2scan+rvv10 (spin) | 500 | Li2O1 | 7.961 | 16 | −19.90133 |  | 0.0000 |
| VASP | r2scan+rvv10 | 600 | Li2O1 | 7.968 | 10 | −19.90801 | 0.002 | 0.0000 |
| VASP | r2scan+rvv10 | 600 | Li2O1 | 7.968 | 35 | −19.90823 | 0.003 | 0.0000 |
| VASP | r2scan+rvv10 (spin) | 500 | Na4 | 37.219 | 10 | −13.22443 |  | 0.0000 |
| VASP | r2scan+rvv10 | 600 | Na4 | 37.002 | 14 | −13.13524 | −0.003 | 0.0000 |
| VASP | r2scan+rvv10 | 600 | Na4 | 37.002 | 72 | −13.11468 | 0.024 | 0.0000 |
| VASP | r2scan+rvv10 (spin) | 500 | Hg2Li4 | 17.205 | 18 | −115.52714 |  | 0.0634 |
| VASP | r2scan+rvv10 | 600 | Hg2Li4 | 17.057 | 22 | −115.54976 | −0.008 | 0.0171 |
| VASP | r2scan+rvv10 (spin) | 500 | Hg2Li4 | 17.057 | 50 | −115.52655 |  | 0.0077 |
| VASP | r2scan+rvv10 | 500 | Hg2Li4 | 17.057 | 50 | −115.52655 |  | 0.0080 |
| VASP | r2scan+rvv10 | 600 | Hg2Li4 | 17.057 | 92 | −115.57110 | −0.182 | 0.0319 |
| VASP | r2scan+rvv10 (spin) | 500 | Li2In1Ag1 | 17.527 | 8 | −50.30446 |  | 0.0000 |
| VASP | r2scan+rvv10 | 600 | Li2In1Ag1 | 17.348 | 10 | −50.28167 | −0.014 | 0.0000 |
| VASP | r2scan+rvv10 | 600 | Li2In1Ag1 | 17.348 | 72 | −50.32106 | −0.394 | 0.0000 |
| VASP | r2scan+rvv10 (spin) | 500 | Li5Hg2 | 17.435 | 18 | −119.80664 |  | 0.1329 |
| VASP | r2scan+rvv10 | 600 | Li5Hg2 | 17.024 | 23 | −119.75471 | −0.012 | 0.0024 |
| VASP | r2scan+rvv10 | 600 | Li5Hg2 | 17.024 | 113 | −119.77418 | −0.090 | 0.0535 |
| VASP | r2scan+rvv10 (spin) | 500 | Li4In2 | 18.707 | 16 | −62.73301 |  | 0.0625 |
| VASP | r2scan+rvv10 | 600 | Li4In2 | 18.393 | 24 | −62.84043 | −0.027 | 0.0091 |
| VASP | r2scan+rvv10 | 600 | Li4In2 | 18.393 | 80 | −62.80805 | −0.064 | 0.0248 |
| VASP | r2scan+rvv10 (spin) | 500 | Hg1Ag5Li6 | 15.894 | 10 | −169.21608 |  | 0.0647 |
| VASP | r2scan+rvv10 (spin) | 600 | Hg1Ag5Li6 | 15.593 | 17 | −169.14461 | −0.070 | 0.0122 |
| VASP | r2scan+rvv10 (spin) | 500 | Hg1Ag5Li6 | 15.593 | 34 | −168.91829 |  | 0.0385 |
| VASP | r2scan+rvv10 | 500 | Hg1Ag5Li6 | 15.593 | 34 | −168.91829 |  | 0.0383 |
| VASP | r2scan+rvv10 | 600 | Hg1Ag5Li6 | 15.593 | 60 | −169.03503 | −0.213 | 0.0281 |
